# Phonons of CrClO in DFT: NaCr3Cl8O

Calculated with VASP (r²SCAN+rVV10) and phonopy.

## The displacements

| Run | Atom | Displacement (Å) | Energy above the undisplaced cell (meV) | Restoring force over displacement (eV/Å²) | Electronic steps |
| --- | --- | --- | --- | --- | --- |
| 1 | Cr 1 | −0.0097 −0.0156 0.0078 | 4.07 | 20.039 | 21 |
| 2 | O 25 | −0.0097 −0.0156 0.0078 | 3.71 | 17.888 | 23 |
| 3 | Cl 49 | −0.0097 −0.0156 0.0078 | 1.02 | 4.770 | 21 |
| 4 | Cr 1 | 0.0097 0.0156 −0.0078 | 4.31 | 20.628 | 23 |
| 5 | O 25 | 0.0097 0.0156 −0.0078 | 3.70 | 17.933 | 23 |
| 6 | Cl 49 | 0.0097 0.0156 −0.0078 | 1.12 | 4.661 | 21 |

## The run that the report quotes

```
DAV:  17    -0.820208623813E+03   -0.27209E-03   -0.42734E-04 25848   0.809E-02    0.730E-02
DAV:  18    -0.820208768370E+03   -0.14456E-03   -0.22359E-04 23632   0.573E-02    0.264E-02
DAV:  19    -0.820208751276E+03    0.17094E-04   -0.32349E-05 18800   0.314E-02    0.121E-02
DAV:  20    -0.820208741186E+03    0.10090E-04   -0.50813E-06 12696   0.162E-02    0.798E-03
DAV:  21    -0.820208738890E+03    0.22959E-05   -0.26021E-06 11640   0.150E-02    0.395E-03
DAV:  22    -0.820208743932E+03   -0.50420E-05   -0.21036E-06 11600   0.140E-02    0.159E-03
DAV:  23    -0.820208744603E+03   -0.67119E-06   -0.16828E-06 11584   0.125E-02
   1 F= -.82020874E+03 E0= -.82020874E+03  d E =-.341950E-39  mag=    72.0000
```

```
  FREE ENERGIE OF THE ION-ELECTRON SYSTEM (eV)
  ---------------------------------------------------
  free  energy   TOTEN  =      -820.20874460 eV

  energy  without entropy=     -820.20874460  energy(sigma->0) =     -820.20874460
 POSITION                                       TOTAL-FORCE (eV/Angst)
 -----------------------------------------------------------------------------------
      1.60218     -7.69011     -0.42292        -0.112572     -0.341139      0.094365
      4.77745     -7.70574     -0.41507         0.003829     -0.002698      0.001974
      7.96241     -7.70574     -0.41507         0.000454      0.001211     -0.001557
      1.59248     -3.85287     -0.41507        -0.003745      0.029715      0.004816
      4.77745     -3.85287     -0.41507         0.003000      0.002869     -0.000188
      7.96241     -3.85287     -0.41507         0.002415      0.003008     -0.001194
      1.59248     -0.00000     -0.41507         0.000602      0.009202     -0.001191
      4.77745      0.00000     -0.41507         0.001632      0.001119      0.000378
      7.96241      0.00000     -0.41507         0.004245     -0.002564      0.001921
      1.59248    -11.55861     -0.41507        -0.003549      0.026398     -0.000618
      4.77745     -3.85287      7.32061        -0.001569      0.000103      0.000002
      7.96241      3.85287     -0.41507        -0.002164      0.000115     -0.001343
      0.00000    -13.48505      0.41507         0.001440      0.004881      0.000570
      3.18496      1.92644      0.41507        -0.001665      0.002999      0.001026
      6.36993      1.92644      0.41507        -0.000754     -0.001544      0.002125
      0.00000     -9.63218      0.41507         0.026358      0.035083     -0.009018
      3.18496     -9.63218      0.41507        -0.019257      0.009234     -0.005104
      6.36993     -9.63218      0.41507        -0.000473     -0.001070      0.000755
      0.00000     -5.77931      0.41507        -0.016275     -0.001078      0.010193
      3.18496     -5.77931      0.41507         0.024393      0.026589      0.014794
      6.36993     -5.77931      0.41507         0.003403      0.000834      0.001722
      0.00000     -1.92644      0.41507        -0.001781      0.002968      0.000453
      3.18496     -1.92644      0.41507         0.001566      0.005074      0.000853
      6.36993     -1.92644      0.41507         0.003104      0.001344      0.001125
      0.00000     -5.77931     -2.52978        -0.006282      0.000551      0.001319
      3.18496     -5.77931     -2.52978         0.007166      0.005438     -0.000402
      6.36993     -5.77931     -2.52978         0.002206      0.000032      0.003237
      0.00000     -9.63218      5.20590        -0.000955      0.000079      0.003156
      3.18496     -1.92644     -2.52978         0.001301      0.000232      0.003646
      6.36993     -1.92644     -2.52978         0.002070      0.000051      0.004800
      0.00000     -5.77931      5.20590         0.000943      0.000130      0.003881
      3.18496     -5.77931      5.20590        -0.000645      0.000066      0.004382
      6.36993      1.92644     -2.52978        -0.001222     -0.000133      0.004254
      0.00000     -9.63218     -2.52978         0.003175      0.000423      0.006882
      3.18496     -9.63218     -2.52978        -0.002413     -0.004084      0.005350
      6.36993     -1.92644      5.20590        -0.001153     -0.000108      0.003844
      1.59248     -7.70574     -5.20590        -0.000078      0.000225     -0.004163
      4.77745      0.00000      2.52978         0.001438      0.000151     -0.003725
      7.96241      0.00000      2.52978         0.011503     -0.003278     -0.011692
      1.59248    -11.55861      2.52978        -0.000794      0.000030     -0.005174
      4.77745     -3.85287     -5.20590        -0.001391     -0.000004     -0.004767
      7.96241      3.85287      2.52978        -0.001435     -0.000006     -0.002812
      1.59248     -7.70574      2.52978        -0.006075     -0.003106     -0.015091
      4.77745     -7.70574      2.52978         0.001710     -0.003482      0.000526
      7.96241      0.00000     -5.20590         0.000973      0.000179     -0.003900
      1.59248     -3.85287      2.52978        -0.000842     -0.000053     -0.002681
      4.77745     -3.85287      2.52978         0.002200      0.000397     -0.002907
      7.96241     -3.85287      2.52978         0.002107      0.000481     -0.004746
      0.00000     -7.70574     -6.89622        -0.000279     -0.003290      0.005878
      3.18496      0.00000      0.83946        -0.001007     -0.002142      0.012646
      6.36993     -0.00000      0.83946        -0.006002     -0.000180      0.010872
      0.00000    -11.55861      0.83946        -0.002787     -0.009771      0.009497
      3.18496    -11.55861      0.83946         0.004935     -0.002024      0.016405
      6.36993      3.85287      0.83946         0.001708     -0.000388      0.013022
      0.00000     -7.70574      0.83946         0.030920      0.039110     -0.027769
      3.18496     -7.70574      0.83946         0.019662      0.040606     -0.007953
      6.36993     -7.70574      0.83946        -0.003236     -0.000226      0.013081
      0.00000     -3.85287      0.83946         0.006533     -0.001812      0.001209
      3.18496     -3.85287      0.83946        -0.004327     -0.007557      0.008112
      6.36993     -3.85287      0.83946        -0.004793     -0.003608      0.013054
      1.59248     -5.77931     -0.83946         0.023194      0.089563     -0.040412
      4.77745     -5.77931     -0.83946        -0.010801     -0.000538     -0.004715
      7.96241     -5.77931     -0.83946        -0.003409     -0.001122     -0.013421
      1.59248     -1.92644     -0.83946         0.000106     -0.011651     -0.009272
      4.77745     -1.92644     -0.83946        -0.003633     -0.002627     -0.004732
      7.96241     -1.92644     -0.83946        -0.008145      0.000294     -0.016538
      1.59248     -5.77931      6.89622         0.000119     -0.010397     -0.016112
      4.77745      1.92644     -0.83946         0.001604     -0.000430     -0.005701
      7.96241      1.92644     -0.83946         0.005632      0.005797     -0.015333
      1.59248     -9.63218     -0.83946         0.023019      0.070732     -0.023585
      4.77745     -9.63218     -0.83946         0.003040      0.004433     -0.005945
      7.96241     -1.92644      6.89622         0.001800      0.000365     -0.012364
 -----------------------------------------------------------------------------------
    total drift:                                0.000155      0.000233      0.000690
```

## Frequencies at the wave vectors that the supercell holds, in THz

(−0.167, 0.250, 0.500): 2.11 3.07 3.52 4.29 5.55 6.19 7.26 8.82 9.37 10.60 10.88 11.33 13.53 13.74 13.84 15.41 19.54 19.78

(−0.333, 0.000, 0.000): 2.59 2.91 4.21 5.44 5.53 7.27 7.37 8.10 9.48 9.88 10.46 11.19 13.86 14.62 14.95 16.00 16.33 18.08

(−0.500, 0.250, 0.500): 3.12 3.12 6.30 6.30 7.09 7.09 8.47 8.47 9.75 9.75 11.45 11.45 13.59 13.59 13.65 13.65 19.28 19.28

(0.000, 0.500, 0.000): 3.15 3.15 4.41 4.41 4.52 4.52 8.79 8.79 9.81 9.81 11.81 11.81 12.97 12.97 14.49 14.49 20.13 20.13

(−0.333, 0.500, 0.000): 3.43 3.43 5.69 5.69 6.89 6.89 9.03 9.03 10.29 10.29 11.90 11.90 12.84 12.84 13.39 13.39 19.99 19.99
